# Valence photoemission: TlPPo3, polymorph S2 (part 1 of 2)

The nominal charges in TlPPo3 are Tl +1, P +5 and Po -2.

An X-ray ejects a valence electron from close to a nucleus, where its orbital is much as in the free atom. So the spectrum is the density of filled states, with each element's s, p, d and f parts weighted by that atomic shell's cross-section: I(E) = Σ (σ/s) × D(E), with s the share that is explained below. The weights fall at different rates as the photons harden, so two photon energies tell the orbitals apart.

The states are from r²SCAN, at a cutoff of 500 eV, on the structure that r²SCAN+rVV10 relaxed, and are repeated in LAK, a meta-GGA of another design, for an error bar. Their energies are Kohn–Sham levels, which put localised bands at too small a binding energy. Spin–orbit splitting, satellites, lifetimes and the angle of emission are left out. Spectra are broadened to 0.6 eV at half height.

A cross-section is for a whole electron, while D(E) counts only the part of each state that lies inside the atoms' spheres. So each cross-section is divided by the share of the free atom's orbital that lies inside the same sphere. That is rough where the share is small, as for a cation's empty outer shells.

Nothing bound by more than 34 eV is shown.

Polymorph S2 has the space group P1 and 40 atoms in its cell. Taken as metals: TlPPo3, TlPo, Po.

For reference, TlPo, Po and P are relaxed in the same way and put through the same calculation. They made up the lowest mixture of competing phases at 0 K in the learned potential of the structure search. DFT may favour another mixture, so a sample that split could hold other phases, with other spectra.

The cross-sections are calculated for free atoms in their ground configurations, in the Hartree–Fock–Slater model, without relativity. For each electron of a shell l they are σ = (4π²αω/3)[l R(l − 1)² + (l + 1) R(l + 1)²]/(2l + 1), with R the radial dipole integral to the continuum. Each orbital is given the cross-section of the element's outermost shell of that kind. Where the filled s or p shell beneath is in the valence too, states within 6 eV of that deep band's peak are given the deep shell's cross-section instead. A d or f part with no such shell in the valence is mostly the neighbours' tails, and gets no weight.

| Shell | Level in the free atom (eV) | Barns per electron at 1.5 keV | Barns per electron at 6 keV | Radius set for the sphere (Å) | Share inside it |
| --- | --- | --- | --- | --- | --- |
| P 3s | -17.1 | 743 | 24.1 | 1.1 | 0.687 |
| P 3p | -8.4 | 162 | 1.45 | 1.1 | 0.496 |
| Tl 6s | -10.0 | 470 | 36.6 | 1.45 | 0.576 |
| Tl 6p | -4.6 | 237 | 17.1 | 1.45 | 0.273 |
| Tl 5d | -24.0 | 3410 | 132 | 1.45 | 0.985 |
| Po 6s | -16.3 | 754 | 58.8 | 1.4 | 0.744 |
| Po 6p | -8.2 | 527 | 38.9 | 1.4 | 0.525 |
| Po 5d | -44.8 | 4730 | 197 | 1.4 | 0.996 |

## TlPPo3, polymorph S2

In r²SCAN, on a 6×3×3 mesh, the Fermi level is at 2.5172 eV. The settings and the last cycles are below, and then, as a sample of VASP's projections, those of the highest filled band at the first k-point. The atoms are 8 P, 8 Tl, 24 Po, in that order.

```
ENCUT = 500
ISMEAR = 0
SIGMA = 0.1
METAGGA = R2SCAN
LORBIT = 1
RWIGS = 1.1 1.45 1.4

       N       E                     dE             d eps       ncg     rms          rms(c)
DAV:   9    -0.192219506770E+04   -0.16263E-04   -0.44062E-04 22696   0.114E-01    0.197E-02
DAV:  10    -0.192219506119E+04    0.65086E-05   -0.72679E-05 12392   0.960E-02
   1 F= -.19221951E+04 E0= -.19221543E+04  d E =-.815882E-01

band   293 # energy    2.32235681 # occ.  1.99413302
ion      s     py     pz     px    dxy    dyz    dz2    dxz  x2-y2  fy3x2   fxyz   fyz2    fz3   fxz2   fzx2    fx3    tot
    1  0.000  0.001  0.000  0.000  0.000  0.000  0.000  0.000  0.000  0.000  0.000  0.000  0.000  0.000  0.000  0.000  0.002
    2  0.002  0.001  0.001  0.000  0.000  0.000  0.000  0.001  0.000  0.000  0.000  0.000  0.000  0.000  0.000  0.000  0.005
    3  0.004  0.001  0.008  0.000  0.000  0.000  0.000  0.000  0.000  0.000  0.000  0.000  0.000  0.000  0.000  0.000  0.013
    4  0.000  0.000  0.000  0.000  0.000  0.000  0.000  0.000  0.000  0.000  0.000  0.000  0.000  0.000  0.000  0.000  0.001
    5  0.000  0.001  0.000  0.000  0.000  0.000  0.000  0.000  0.000  0.000  0.000  0.000  0.000  0.000  0.000  0.000  0.002
    6  0.000  0.000  0.004  0.000  0.000  0.000  0.000  0.001  0.000  0.000  0.000  0.000  0.000  0.000  0.000  0.000  0.006
    7  0.000  0.009  0.010  0.000  0.000  0.000  0.000  0.000  0.000  0.000  0.000  0.000  0.000  0.000  0.000  0.000  0.020
    8  0.001  0.002  0.000  0.000  0.000  0.000  0.000  0.000  0.000  0.000  0.000  0.000  0.000  0.000  0.000  0.000  0.003
    9  0.000  0.000  0.000  0.000  0.000  0.000  0.000  0.000  0.000  0.000  0.000  0.000  0.000  0.000  0.000  0.000  0.000
   10  0.009  0.000  0.000  0.000  0.000  0.000  0.000  0.000  0.000  0.000  0.000  0.000  0.000  0.000  0.000  0.000  0.010
   11  0.003  0.000  0.000  0.003  0.000  0.000  0.000  0.001  0.000  0.000  0.000  0.000  0.000  0.000  0.000  0.000  0.008
   12  0.000  0.000  0.000  0.002  0.000  0.000  0.000  0.000  0.000  0.000  0.000  0.000  0.000  0.000  0.000  0.000  0.003
   13  0.004  0.001  0.000  0.002  0.000  0.000  0.000  0.001  0.000  0.000  0.000  0.000  0.000  0.000  0.000  0.000  0.009
   14  0.001  0.000  0.000  0.000  0.000  0.000  0.000  0.001  0.000  0.000  0.000  0.000  0.000  0.000  0.000  0.000  0.003
   15  0.000  0.000  0.001  0.000  0.000  0.000  0.000  0.000  0.000  0.000  0.000  0.000  0.000  0.000  0.000  0.000  0.001
   16  0.000  0.000  0.000  0.001  0.000  0.000  0.000  0.000  0.000  0.000  0.000  0.000  0.000  0.000  0.000  0.000  0.002
   17  0.000  0.002  0.035  0.000  0.000  0.000  0.000  0.000  0.000  0.000  0.000  0.000  0.000  0.000  0.000  0.000  0.037
   18  0.000  0.000  0.033  0.000  0.000  0.000  0.000  0.000  0.000  0.000  0.000  0.000  0.000  0.000  0.000  0.000  0.033
   19  0.002  0.000  0.010  0.000  0.000  0.000  0.001  0.000  0.000  0.000  0.000  0.000  0.000  0.000  0.000  0.000  0.014
   20  0.001  0.002  0.003  0.000  0.000  0.000  0.000  0.000  0.000  0.000  0.000  0.000  0.000  0.000  0.000  0.000  0.007
   21  0.000  0.003  0.003  0.000  0.000  0.000  0.000  0.000  0.000  0.000  0.000  0.000  0.000  0.000  0.000  0.000  0.006
   22  0.000  0.004  0.003  0.000  0.000  0.000  0.000  0.000  0.000  0.000  0.000  0.000  0.000  0.000  0.000  0.000  0.008
   23  0.000  0.001  0.002  0.000  0.000  0.000  0.000  0.000  0.000  0.000  0.000  0.000  0.000  0.000  0.000  0.000  0.003
   24  0.000  0.001  0.054  0.000  0.000  0.000  0.000  0.000  0.000  0.000  0.000  0.000  0.000  0.000  0.000  0.000  0.055
   25  0.000  0.028  0.000  0.000  0.000  0.000  0.000  0.000  0.000  0.000  0.000  0.000  0.000  0.000  0.000  0.000  0.028
   26  0.000  0.002  0.000  0.000  0.000  0.000  0.000  0.000  0.000  0.000  0.000  0.000  0.000  0.000  0.000  0.000  0.002
   27  0.000  0.012  0.000  0.000  0.000  0.000  0.000  0.000  0.000  0.000  0.000  0.000  0.000  0.000  0.000  0.000  0.012
   28  0.000  0.003  0.007  0.006  0.000  0.000  0.000  0.000  0.000  0.000  0.000  0.000  0.000  0.000  0.000  0.000  0.017
   29  0.000  0.000  0.030  0.000  0.000  0.000  0.000  0.000  0.000  0.000  0.000  0.000  0.000  0.000  0.000  0.000  0.031
   30  0.000  0.000  0.037  0.000  0.000  0.000  0.000  0.000  0.000  0.000  0.000  0.000  0.000  0.000  0.000  0.000  0.038
   31  0.002  0.005  0.005  0.000  0.000  0.000  0.001  0.000  0.000  0.000  0.000  0.000  0.000  0.000  0.000  0.000  0.013
   32  0.000  0.002  0.004  0.000  0.000  0.000  0.000  0.000  0.000  0.000  0.000  0.000  0.000  0.000  0.000  0.000  0.007
   33  0.000  0.009  0.002  0.000  0.000  0.000  0.000  0.000  0.000  0.000  0.000  0.000  0.000  0.000  0.000  0.000  0.011
   34  0.000  0.000  0.002  0.000  0.000  0.000  0.000  0.000  0.000  0.000  0.000  0.000  0.000  0.000  0.000  0.000  0.002
   35  0.000  0.005  0.000  0.000  0.000  0.000  0.000  0.000  0.000  0.000  0.000  0.000  0.000  0.000  0.000  0.000  0.005
   36  0.000  0.000  0.040  0.000  0.000  0.000  0.000  0.000  0.000  0.000  0.000  0.000  0.000  0.000  0.000  0.000  0.041
   37  0.000  0.042  0.003  0.000  0.000  0.000  0.000  0.000  0.000  0.000  0.000  0.000  0.000  0.000  0.000  0.000  0.045
   38  0.000  0.001  0.002  0.000  0.000  0.000  0.000  0.000  0.000  0.000  0.000  0.000  0.000  0.000  0.000  0.000  0.004
   39  0.000  0.000  0.000  0.000  0.000  0.000  0.000  0.000  0.000  0.000  0.000  0.000  0.000  0.000  0.000  0.000  0.001
   40  0.000  0.001  0.008  0.001  0.000  0.000  0.000  0.000  0.000  0.000  0.000  0.000  0.000  0.000  0.000  0.000  0.011
tot    0.031  0.141  0.306  0.021  0.002  0.002  0.004  0.007  0.002  0.000  0.000  0.000  0.001  0.001  0.000  0.000  0.519
```

In LAK, on a 6×3×3 mesh, the Fermi level is at 2.8938 eV. The settings and the last cycles are below, and then, as a sample of VASP's projections, those of the highest filled band at the first k-point. The atoms are 8 P, 8 Tl, 24 Po, in that order.

```
ENCUT = 500
ISMEAR = 0
SIGMA = 0.1
METAGGA = LAK
LORBIT = 1
RWIGS = 1.1 1.45 1.4

       N       E                     dE             d eps       ncg     rms          rms(c)
DAV:   9     0.172262220014E+04   -0.41696E-04   -0.40303E-04 21064   0.111E-01    0.238E-02
DAV:  10     0.172262218466E+04   -0.15482E-04   -0.82046E-05 13200   0.753E-02
   1 F= 0.17226222E+04 E0= 0.17226606E+04  d E =-.768477E-01

band   293 # energy    2.74140243 # occ.  1.96880862
ion      s     py     pz     px    dxy    dyz    dz2    dxz  x2-y2  fy3x2   fxyz   fyz2    fz3   fxz2   fzx2    fx3    tot
    1  0.000  0.001  0.000  0.000  0.000  0.000  0.000  0.000  0.000  0.000  0.000  0.000  0.000  0.000  0.000  0.000  0.002
    2  0.002  0.000  0.001  0.000  0.000  0.000  0.000  0.001  0.000  0.000  0.000  0.000  0.000  0.000  0.000  0.000  0.005
    3  0.003  0.002  0.007  0.000  0.000  0.000  0.000  0.000  0.000  0.000  0.000  0.000  0.000  0.000  0.000  0.000  0.013
    4  0.000  0.000  0.000  0.000  0.000  0.000  0.000  0.000  0.000  0.000  0.000  0.000  0.000  0.000  0.000  0.000  0.001
    5  0.000  0.000  0.000  0.000  0.000  0.000  0.000  0.000  0.000  0.000  0.000  0.000  0.000  0.000  0.000  0.000  0.001
    6  0.000  0.000  0.003  0.000  0.000  0.000  0.000  0.001  0.000  0.000  0.000  0.000  0.000  0.000  0.000  0.000  0.005
    7  0.000  0.007  0.010  0.000  0.000  0.000  0.000  0.000  0.000  0.000  0.000  0.000  0.000  0.000  0.000  0.000  0.017
    8  0.001  0.001  0.000  0.000  0.000  0.000  0.000  0.000  0.000  0.000  0.000  0.000  0.000  0.000  0.000  0.000  0.002
    9  0.000  0.000  0.000  0.000  0.000  0.000  0.000  0.000  0.000  0.000  0.000  0.000  0.000  0.000  0.000  0.000  0.001
   10  0.007  0.000  0.000  0.000  0.000  0.000  0.000  0.000  0.000  0.000  0.000  0.000  0.000  0.000  0.000  0.000  0.008
   11  0.002  0.000  0.000  0.003  0.000  0.000  0.000  0.001  0.000  0.000  0.000  0.000  0.000  0.000  0.000  0.000  0.007
   12  0.000  0.000  0.000  0.002  0.000  0.000  0.000  0.000  0.000  0.000  0.000  0.000  0.000  0.000  0.000  0.000  0.004
   13  0.002  0.000  0.000  0.003  0.000  0.000  0.000  0.001  0.000  0.000  0.000  0.000  0.000  0.000  0.000  0.000  0.007
   14  0.001  0.000  0.000  0.000  0.000  0.000  0.000  0.001  0.000  0.000  0.000  0.000  0.000  0.000  0.000  0.000  0.003
   15  0.000  0.000  0.001  0.000  0.000  0.000  0.000  0.000  0.000  0.000  0.000  0.000  0.000  0.000  0.000  0.000  0.001
   16  0.000  0.000  0.000  0.001  0.000  0.000  0.000  0.000  0.000  0.000  0.000  0.000  0.000  0.000  0.000  0.000  0.002
   17  0.000  0.001  0.028  0.000  0.000  0.000  0.000  0.000  0.000  0.000  0.000  0.000  0.000  0.000  0.000  0.000  0.030
   18  0.000  0.001  0.038  0.000  0.000  0.000  0.000  0.000  0.000  0.000  0.000  0.000  0.000  0.000  0.000  0.000  0.039
   19  0.002  0.001  0.008  0.000  0.000  0.000  0.001  0.000  0.000  0.000  0.000  0.000  0.000  0.000  0.000  0.000  0.013
   20  0.001  0.003  0.004  0.000  0.000  0.000  0.000  0.000  0.000  0.000  0.000  0.000  0.000  0.000  0.000  0.000  0.008
   21  0.000  0.001  0.003  0.000  0.000  0.000  0.000  0.000  0.000  0.000  0.000  0.000  0.000  0.000  0.000  0.000  0.004
   22  0.000  0.004  0.008  0.000  0.000  0.000  0.000  0.000  0.000  0.000  0.000  0.000  0.000  0.000  0.000  0.000  0.012
   23  0.000  0.001  0.002  0.000  0.000  0.000  0.000  0.000  0.000  0.000  0.000  0.000  0.000  0.000  0.000  0.000  0.003
   24  0.000  0.001  0.051  0.000  0.000  0.000  0.000  0.000  0.000  0.000  0.000  0.000  0.000  0.000  0.000  0.000  0.052
   25  0.000  0.035  0.000  0.000  0.000  0.000  0.000  0.000  0.000  0.000  0.000  0.000  0.000  0.000  0.000  0.000  0.035
   26  0.000  0.000  0.000  0.000  0.000  0.000  0.000  0.000  0.000  0.000  0.000  0.000  0.000  0.000  0.000  0.000  0.001
   27  0.000  0.010  0.000  0.000  0.000  0.000  0.000  0.000  0.000  0.000  0.000  0.000  0.000  0.000  0.000  0.000  0.010
   28  0.000  0.003  0.007  0.006  0.000  0.000  0.000  0.000  0.000  0.000  0.000  0.000  0.000  0.000  0.000  0.000  0.016
   29  0.000  0.000  0.027  0.000  0.000  0.000  0.000  0.000  0.000  0.000  0.000  0.000  0.000  0.000  0.000  0.000  0.028
   30  0.000  0.000  0.035  0.000  0.000  0.000  0.000  0.000  0.000  0.000  0.000  0.000  0.000  0.000  0.000  0.000  0.036
   31  0.001  0.003  0.006  0.000  0.000  0.000  0.001  0.000  0.000  0.000  0.000  0.000  0.000  0.000  0.000  0.000  0.012
   32  0.000  0.005  0.004  0.000  0.000  0.000  0.000  0.000  0.000  0.000  0.000  0.000  0.000  0.000  0.000  0.000  0.009
   33  0.000  0.003  0.004  0.000  0.000  0.000  0.000  0.000  0.000  0.000  0.000  0.000  0.000  0.000  0.000  0.000  0.008
   34  0.000  0.000  0.005  0.000  0.000  0.000  0.000  0.000  0.000  0.000  0.000  0.000  0.000  0.000  0.000  0.000  0.005
   35  0.000  0.005  0.000  0.000  0.000  0.000  0.000  0.000  0.000  0.000  0.000  0.000  0.000  0.000  0.000  0.000  0.005
   36  0.000  0.000  0.034  0.000  0.000  0.000  0.000  0.000  0.000  0.000  0.000  0.000  0.000  0.000  0.000  0.000  0.035
   37  0.000  0.054  0.002  0.000  0.000  0.000  0.000  0.000  0.000  0.000  0.000  0.000  0.000  0.000  0.000  0.000  0.056
   38  0.000  0.000  0.001  0.000  0.000  0.000  0.000  0.000  0.000  0.000  0.000  0.000  0.000  0.000  0.000  0.000  0.001
   39  0.000  0.000  0.000  0.000  0.000  0.000  0.000  0.000  0.000  0.000  0.000  0.000  0.000  0.000  0.000  0.000  0.000
   40  0.000  0.001  0.010  0.002  0.000  0.000  0.000  0.000  0.000  0.000  0.000  0.000  0.000  0.000  0.000  0.000  0.014
tot    0.026  0.144  0.301  0.022  0.002  0.002  0.004  0.007  0.001  0.000  0.000  0.000  0.001  0.001  0.000  0.000  0.512
```

The filled states of r²SCAN, per eV and atom, summed from VASP's projections with a Gaussian of standard deviation 0.15 eV, and the two spectra in barns per eV and atom, are below. Rows with next to no filled states are left out.

| Binding energy (eV) | P s | P p | P d | Tl s | Tl p | Tl d | Po s | Po p | Po d | At 1.5 keV | At 6 keV |
| --- | --- | --- | --- | --- | --- | --- | --- | --- | --- | --- | --- |
| -0.4 | 0.000 | 0.000 | 0.000 | 0.000 | 0.000 | 0.000 | 0.000 | 0.001 | 0.000 | 14.1 | 0.953 |
| -0.2 | 0.000 | 0.002 | 0.000 | 0.001 | 0.000 | 0.000 | 0.001 | 0.018 | 0.001 | 49.6 | 3.35 |
| 0.0 | 0.001 | 0.010 | 0.001 | 0.004 | 0.002 | 0.000 | 0.004 | 0.078 | 0.003 | 116 | 7.85 |
| 0.2 | 0.002 | 0.020 | 0.001 | 0.009 | 0.005 | 0.001 | 0.007 | 0.156 | 0.005 | 196 | 13.3 |
| 0.4 | 0.003 | 0.025 | 0.002 | 0.014 | 0.007 | 0.002 | 0.009 | 0.209 | 0.005 | 262 | 17.8 |
| 0.6 | 0.003 | 0.027 | 0.002 | 0.017 | 0.008 | 0.002 | 0.010 | 0.233 | 0.005 | 304 | 20.8 |
| 0.8 | 0.003 | 0.028 | 0.002 | 0.019 | 0.009 | 0.003 | 0.010 | 0.256 | 0.005 | 330 | 22.6 |
| 1.0 | 0.003 | 0.028 | 0.002 | 0.020 | 0.011 | 0.003 | 0.010 | 0.264 | 0.005 | 340 | 23.3 |
| 1.2 | 0.003 | 0.029 | 0.002 | 0.019 | 0.011 | 0.003 | 0.010 | 0.254 | 0.005 | 340 | 23.3 |
| 1.4 | 0.004 | 0.031 | 0.002 | 0.018 | 0.013 | 0.003 | 0.009 | 0.251 | 0.005 | 338 | 23.1 |
| 1.6 | 0.004 | 0.032 | 0.002 | 0.017 | 0.014 | 0.003 | 0.010 | 0.253 | 0.005 | 341 | 23.3 |
| 1.8 | 0.004 | 0.033 | 0.002 | 0.017 | 0.016 | 0.003 | 0.011 | 0.262 | 0.005 | 343 | 23.4 |
| 2.0 | 0.004 | 0.031 | 0.002 | 0.015 | 0.016 | 0.002 | 0.012 | 0.257 | 0.005 | 332 | 22.7 |
| 2.2 | 0.004 | 0.028 | 0.002 | 0.014 | 0.015 | 0.002 | 0.011 | 0.229 | 0.004 | 310 | 21.2 |
| 2.4 | 0.004 | 0.028 | 0.001 | 0.011 | 0.016 | 0.002 | 0.010 | 0.214 | 0.004 | 284 | 19.4 |
| 2.6 | 0.005 | 0.031 | 0.001 | 0.009 | 0.014 | 0.001 | 0.009 | 0.194 | 0.003 | 261 | 17.7 |
| 2.8 | 0.005 | 0.042 | 0.002 | 0.008 | 0.010 | 0.001 | 0.009 | 0.174 | 0.003 | 240 | 16.1 |
| 3.0 | 0.004 | 0.057 | 0.003 | 0.008 | 0.007 | 0.001 | 0.008 | 0.164 | 0.003 | 226 | 15 |
| 3.2 | 0.004 | 0.044 | 0.002 | 0.007 | 0.004 | 0.001 | 0.007 | 0.156 | 0.003 | 222 | 14.7 |
| 3.4 | 0.004 | 0.048 | 0.003 | 0.008 | 0.004 | 0.001 | 0.008 | 0.176 | 0.003 | 232 | 15.3 |
| 3.6 | 0.006 | 0.069 | 0.004 | 0.010 | 0.003 | 0.001 | 0.008 | 0.193 | 0.003 | 244 | 16.1 |
| 3.8 | 0.006 | 0.061 | 0.003 | 0.013 | 0.003 | 0.001 | 0.007 | 0.188 | 0.002 | 244 | 16.2 |
| 4.0 | 0.004 | 0.050 | 0.002 | 0.014 | 0.003 | 0.001 | 0.006 | 0.183 | 0.002 | 233 | 15.5 |
| 4.2 | 0.004 | 0.048 | 0.002 | 0.015 | 0.003 | 0.001 | 0.005 | 0.167 | 0.001 | 214 | 14.4 |
| 4.4 | 0.003 | 0.043 | 0.002 | 0.018 | 0.002 | 0.001 | 0.004 | 0.143 | 0.001 | 195 | 13 |
| 4.6 | 0.004 | 0.050 | 0.002 | 0.020 | 0.002 | 0.000 | 0.004 | 0.132 | 0.001 | 177 | 11.6 |
| 4.8 | 0.006 | 0.067 | 0.003 | 0.019 | 0.002 | 0.000 | 0.003 | 0.109 | 0.001 | 156 | 10 |
| 5.0 | 0.005 | 0.055 | 0.002 | 0.023 | 0.001 | 0.000 | 0.003 | 0.072 | 0.001 | 134 | 8.48 |
| 5.2 | 0.004 | 0.039 | 0.001 | 0.043 | 0.001 | 0.000 | 0.003 | 0.052 | 0.001 | 121 | 7.78 |
| 5.4 | 0.005 | 0.044 | 0.001 | 0.062 | 0.001 | 0.000 | 0.004 | 0.037 | 0.001 | 125 | 8.1 |
| 5.6 | 0.005 | 0.059 | 0.002 | 0.086 | 0.001 | 0.001 | 0.005 | 0.035 | 0.001 | 140 | 9.16 |
| 5.8 | 0.004 | 0.059 | 0.002 | 0.115 | 0.001 | 0.001 | 0.006 | 0.036 | 0.001 | 152 | 10.2 |
| 6.0 | 0.003 | 0.042 | 0.001 | 0.120 | 0.001 | 0.001 | 0.006 | 0.031 | 0.000 | 148 | 10.2 |
| 6.2 | 0.002 | 0.020 | 0.000 | 0.109 | 0.001 | 0.001 | 0.004 | 0.022 | 0.000 | 132 | 9.34 |
| 6.4 | 0.002 | 0.009 | 0.000 | 0.098 | 0.001 | 0.001 | 0.004 | 0.014 | 0.000 | 117 | 8.48 |
| 6.6 | 0.003 | 0.010 | 0.000 | 0.111 | 0.001 | 0.001 | 0.004 | 0.014 | 0.000 | 104 | 7.59 |
| 6.8 | 0.002 | 0.006 | 0.000 | 0.085 | 0.000 | 0.001 | 0.003 | 0.011 | 0.000 | 76.4 | 5.59 |
| 7.0 | 0.000 | 0.001 | 0.000 | 0.020 | 0.000 | 0.000 | 0.001 | 0.003 | 0.000 | 38.1 | 2.79 |
| 7.2 | 0.000 | 0.000 | 0.000 | 0.001 | 0.000 | 0.000 | 0.000 | 0.000 | 0.000 | 11.6 | 0.851 |
| 7.8 | 0.005 | 0.001 | 0.000 | 0.000 | 0.000 | 0.000 | 0.001 | 0.000 | 0.000 | 18 | 0.716 |
| 8.0 | 0.029 | 0.005 | 0.000 | 0.002 | 0.000 | 0.000 | 0.004 | 0.003 | 0.000 | 40.9 | 1.62 |
| 8.2 | 0.050 | 0.008 | 0.001 | 0.002 | 0.000 | 0.000 | 0.006 | 0.005 | 0.000 | 61.9 | 2.42 |
| 8.4 | 0.053 | 0.008 | 0.001 | 0.001 | 0.000 | 0.001 | 0.005 | 0.005 | 0.000 | 71 | 2.74 |
| 8.6 | 0.057 | 0.009 | 0.001 | 0.001 | 0.000 | 0.001 | 0.004 | 0.007 | 0.000 | 65.5 | 2.5 |
| 8.8 | 0.032 | 0.005 | 0.001 | 0.001 | 0.000 | 0.000 | 0.002 | 0.004 | 0.000 | 48.2 | 1.82 |
| 9.0 | 0.015 | 0.003 | 0.000 | 0.000 | 0.000 | 0.000 | 0.001 | 0.001 | 0.000 | 34.2 | 1.26 |
| 9.2 | 0.026 | 0.006 | 0.001 | 0.000 | 0.000 | 0.000 | 0.002 | 0.001 | 0.000 | 31.6 | 1.14 |
| 9.4 | 0.030 | 0.006 | 0.001 | 0.000 | 0.000 | 0.000 | 0.002 | 0.001 | 0.000 | 28.9 | 1.03 |
| 9.6 | 0.013 | 0.002 | 0.000 | 0.000 | 0.000 | 0.000 | 0.001 | 0.001 | 0.000 | 19.1 | 0.682 |
| 9.8 | 0.002 | 0.000 | 0.000 | 0.000 | 0.000 | 0.000 | 0.000 | 0.000 | 0.000 | 12 | 0.438 |
| 10.0 | 0.007 | 0.002 | 0.000 | 0.000 | 0.000 | 0.000 | 0.001 | 0.000 | 0.000 | 16.8 | 0.634 |
| 10.2 | 0.026 | 0.007 | 0.001 | 0.000 | 0.000 | 0.000 | 0.005 | 0.001 | 0.000 | 27.3 | 1.03 |
| 10.4 | 0.028 | 0.007 | 0.001 | 0.000 | 0.000 | 0.001 | 0.004 | 0.001 | 0.000 | 29.8 | 1.14 |
| 10.6 | 0.009 | 0.002 | 0.000 | 0.000 | 0.000 | 0.000 | 0.002 | 0.000 | 0.000 | 38.2 | 1.53 |
| 10.8 | 0.006 | 0.002 | 0.000 | 0.000 | 0.000 | 0.001 | 0.005 | 0.000 | 0.000 | 181 | 7.3 |
| 11.0 | 0.014 | 0.004 | 0.000 | 0.000 | 0.000 | 0.027 | 0.016 | 0.000 | 0.000 | 959 | 38 |
| 11.2 | 0.019 | 0.005 | 0.001 | 0.000 | 0.000 | 0.447 | 0.043 | 0.001 | 0.000 | 3260 | 128 |
| 11.4 | 0.014 | 0.004 | 0.000 | 0.000 | 0.000 | 2.164 | 0.077 | 0.001 | 0.000 | 6810 | 267 |
| 11.6 | 0.013 | 0.003 | 0.000 | 0.000 | 0.000 | 3.520 | 0.094 | 0.001 | 0.000 | 8880 | 348 |
| 11.8 | 0.016 | 0.004 | 0.000 | 0.000 | 0.000 | 2.387 | 0.115 | 0.001 | 0.000 | 7390 | 291 |
| 12.0 | 0.016 | 0.004 | 0.000 | 0.000 | 0.000 | 0.769 | 0.153 | 0.002 | 0.000 | 4050 | 163 |
| 12.2 | 0.017 | 0.004 | 0.000 | 0.000 | 0.000 | 0.101 | 0.180 | 0.002 | 0.000 | 1560 | 67.8 |
| 12.4 | 0.017 | 0.004 | 0.000 | 0.000 | 0.000 | 0.020 | 0.217 | 0.003 | 0.000 | 585 | 31.6 |
| 12.6 | 0.020 | 0.004 | 0.000 | 0.000 | 0.000 | 0.016 | 0.280 | 0.003 | 0.000 | 393 | 26.1 |
| 12.8 | 0.020 | 0.004 | 0.000 | 0.001 | 0.000 | 0.013 | 0.312 | 0.003 | 0.001 | 408 | 28.6 |
| 13.0 | 0.025 | 0.005 | 0.000 | 0.001 | 0.000 | 0.011 | 0.391 | 0.003 | 0.001 | 446 | 31.7 |
| 13.2 | 0.031 | 0.005 | 0.000 | 0.001 | 0.000 | 0.010 | 0.405 | 0.004 | 0.001 | 452 | 32.4 |
| 13.4 | 0.029 | 0.005 | 0.000 | 0.000 | 0.000 | 0.007 | 0.347 | 0.003 | 0.001 | 420 | 30.1 |
| 13.6 | 0.026 | 0.004 | 0.000 | 0.000 | 0.000 | 0.005 | 0.309 | 0.003 | 0.001 | 376 | 27.1 |
| 13.8 | 0.028 | 0.004 | 0.000 | 0.000 | 0.000 | 0.003 | 0.291 | 0.003 | 0.000 | 339 | 24.4 |
| 14.0 | 0.030 | 0.004 | 0.000 | 0.000 | 0.000 | 0.002 | 0.257 | 0.003 | 0.000 | 301 | 21.6 |
| 14.2 | 0.023 | 0.003 | 0.000 | 0.000 | 0.000 | 0.001 | 0.210 | 0.002 | 0.000 | 262 | 18.8 |
| 14.4 | 0.026 | 0.003 | 0.000 | 0.000 | 0.000 | 0.001 | 0.200 | 0.002 | 0.000 | 230 | 16.4 |
| 14.6 | 0.028 | 0.002 | 0.000 | 0.000 | 0.000 | 0.000 | 0.169 | 0.001 | 0.000 | 190 | 13.3 |
| 14.8 | 0.029 | 0.002 | 0.000 | 0.000 | 0.000 | 0.000 | 0.092 | 0.001 | 0.000 | 142 | 9.36 |
| 15.0 | 0.042 | 0.003 | 0.000 | 0.000 | 0.000 | 0.000 | 0.044 | 0.000 | 0.000 | 102 | 6.07 |
| 15.2 | 0.045 | 0.002 | 0.000 | 0.000 | 0.000 | 0.000 | 0.031 | 0.000 | 0.000 | 74 | 3.95 |
| 15.4 | 0.025 | 0.001 | 0.000 | 0.000 | 0.000 | 0.000 | 0.017 | 0.000 | 0.000 | 45.4 | 2.3 |
| 15.6 | 0.004 | 0.000 | 0.000 | 0.000 | 0.000 | 0.000 | 0.003 | 0.000 | 0.000 | 19.5 | 0.977 |
| 28.6 | 0.000 | 0.000 | 0.000 | 0.000 | 0.000 | 0.000 | 0.000 | 0.000 | 0.008 | 964 | 40.1 |
| 28.8 | 0.000 | 0.000 | 0.000 | 0.000 | 0.000 | 0.000 | 0.000 | 0.000 | 0.248 | 4230 | 176 |
| 29.0 | 0.000 | 0.000 | 0.000 | 0.000 | 0.000 | 0.000 | 0.000 | 0.000 | 1.883 | 11800 | 493 |
| 29.2 | 0.000 | 0.000 | 0.000 | 0.000 | 0.000 | 0.000 | 0.000 | 0.000 | 5.000 | 22500 | 939 |
| 29.4 | 0.000 | 0.000 | 0.000 | 0.000 | 0.000 | 0.000 | 0.000 | 0.000 | 7.653 | 30900 | 1290 |
| 29.6 | 0.000 | 0.000 | 0.000 | 0.000 | 0.000 | 0.000 | 0.000 | 0.000 | 7.890 | 31000 | 1290 |
| 29.8 | 0.000 | 0.000 | 0.000 | 0.000 | 0.000 | 0.000 | 0.000 | 0.000 | 5.114 | 22500 | 937 |
| 30.0 | 0.000 | 0.000 | 0.000 | 0.000 | 0.000 | 0.000 | 0.000 | 0.000 | 1.504 | 11200 | 467 |
| 30.2 | 0.000 | 0.000 | 0.000 | 0.000 | 0.000 | 0.000 | 0.000 | 0.000 | 0.153 | 3650 | 152 |
| 30.4 | 0.000 | 0.000 | 0.000 | 0.000 | 0.000 | 0.000 | 0.000 | 0.000 | 0.004 | 745 | 31 |

The peaks at 1.5 keV are below. A peak's place in LAK is the energy that has the same share of the electrons above it.

| Phase | Binding energy (eV) | In LAK (eV) | Height (b/eV per atom) | Made of |
| --- | --- | --- | --- | --- |
| S2 | 1.7 ± <0.1 | 1.7 | 343 | Po p 75% |
| S2 | 3.7 ± 0.1 | 3.8 | 246 | Po p 76% |
| S2 | 5.9 ± 0.2 | 6.1 | 152 | Tl s 59%, Po p 21% |
| S2 | 8.4 ± 0.2 | 8.6 | 71 | P s 76% |
| S2 | 11.6 ± 0.2 | 11.8 | 8880 | Tl d 99% |
| S2 | 13.1 ± 0.2 | 13.3 | 455 | Po s 84% |
| S2 | 29.5 ± 0.4 | 29.9 | 32200 | Po d 100% |

## TlPo, a competing phase

In r²SCAN, on a 7×4×4 mesh, the Fermi level is at 2.0893 eV. The settings and the last cycles are below, and then, as a sample of VASP's projections, those of the highest filled band at the first k-point. The atoms are 8 Tl, 8 Po, in that order.

```
ENCUT = 500
ISMEAR = 0
SIGMA = 0.1
METAGGA = R2SCAN
LORBIT = 1
RWIGS = 1.45 1.4

       N       E                     dE             d eps       ncg     rms          rms(c)
DAV:   6    -0.903138566590E+03   -0.49879E-04   -0.10736E-04 10564   0.945E-02    0.137E-02
DAV:   7    -0.903138577765E+03   -0.11175E-04   -0.16873E-05  6584   0.546E-02
   1 F= -.90313858E+03 E0= -.90312643E+03  d E =-.242897E-01

band   132 # energy    1.52006666 # occ.  2.00000000
ion      s     py     pz     px    dxy    dyz    dz2    dxz  x2-y2  fy3x2   fxyz   fyz2    fz3   fxz2   fzx2    fx3    tot
    1  0.013  0.010  0.000  0.001  0.000  0.000  0.001  0.000  0.000  0.000  0.000  0.000  0.000  0.000  0.000  0.000  0.025
    2  0.011  0.010  0.001  0.001  0.000  0.000  0.000  0.000  0.001  0.000  0.000  0.000  0.000  0.000  0.000  0.000  0.024
    3  0.012  0.003  0.000  0.000  0.001  0.000  0.000  0.000  0.000  0.000  0.000  0.000  0.000  0.000  0.000  0.000  0.016
    4  0.012  0.003  0.000  0.000  0.000  0.000  0.000  0.000  0.000  0.000  0.000  0.000  0.000  0.000  0.000  0.000  0.017
    5  0.013  0.010  0.000  0.001  0.000  0.000  0.001  0.000  0.000  0.000  0.000  0.000  0.000  0.000  0.000  0.000  0.025
    6  0.012  0.003  0.000  0.000  0.000  0.000  0.000  0.000  0.000  0.000  0.000  0.000  0.000  0.000  0.000  0.000  0.017
    7  0.012  0.003  0.000  0.000  0.001  0.000  0.000  0.000  0.000  0.000  0.000  0.000  0.000  0.000  0.000  0.000  0.016
    8  0.011  0.010  0.001  0.001  0.000  0.000  0.000  0.000  0.001  0.000  0.000  0.000  0.000  0.000  0.000  0.000  0.024
    9  0.000  0.002  0.001  0.003  0.000  0.000  0.000  0.000  0.000  0.000  0.000  0.000  0.000  0.000  0.000  0.000  0.007
   10  0.000  0.002  0.001  0.003  0.000  0.000  0.000  0.000  0.000  0.000  0.000  0.000  0.000  0.000  0.000  0.000  0.007
   11  0.000  0.001  0.008  0.037  0.000  0.000  0.000  0.000  0.000  0.000  0.000  0.000  0.000  0.000  0.000  0.000  0.046
   12  0.000  0.001  0.008  0.037  0.000  0.000  0.000  0.000  0.000  0.000  0.000  0.000  0.000  0.000  0.000  0.000  0.046
   13  0.000  0.017  0.004  0.034  0.001  0.000  0.000  0.000  0.000  0.000  0.000  0.000  0.000  0.000  0.000  0.000  0.057
   14  0.000  0.017  0.004  0.034  0.001  0.000  0.000  0.000  0.000  0.000  0.000  0.000  0.000  0.000  0.000  0.000  0.057
   15  0.000  0.013  0.010  0.029  0.001  0.000  0.000  0.000  0.000  0.000  0.000  0.000  0.000  0.000  0.000  0.000  0.054
   16  0.000  0.013  0.010  0.029  0.001  0.000  0.000  0.000  0.000  0.000  0.000  0.000  0.000  0.000  0.000  0.000  0.054
tot    0.098  0.117  0.049  0.213  0.004  0.001  0.003  0.002  0.004  0.000  0.000  0.000  0.000  0.000  0.000  0.001  0.494
```

In LAK, on a 7×4×4 mesh, the Fermi level is at 2.4959 eV. The settings and the last cycles are below, and then, as a sample of VASP's projections, those of the highest filled band at the first k-point. The atoms are 8 Tl, 8 Po, in that order.

```
ENCUT = 500
ISMEAR = 0
SIGMA = 0.1
METAGGA = LAK
LORBIT = 1
RWIGS = 1.45 1.4

       N       E                     dE             d eps       ncg     rms          rms(c)
DAV:   8     0.878695176716E+03   -0.37233E-04   -0.16563E-05  6684   0.460E-02    0.347E-03
DAV:   9     0.878695173027E+03   -0.36892E-05   -0.10114E-05  6558   0.374E-02
   1 F= 0.87869517E+03 E0= 0.87870741E+03  d E =-.244671E-01

band   132 # energy    1.98553148 # occ.  2.00000000
ion      s     py     pz     px    dxy    dyz    dz2    dxz  x2-y2  fy3x2   fxyz   fyz2    fz3   fxz2   fzx2    fx3    tot
    1  0.000  0.000  0.003  0.000  0.000  0.001  0.001  0.001  0.000  0.000  0.000  0.000  0.000  0.000  0.000  0.000  0.008
    2  0.000  0.000  0.004  0.000  0.000  0.001  0.001  0.001  0.001  0.000  0.000  0.000  0.000  0.000  0.000  0.000  0.009
    3  0.000  0.000  0.000  0.000  0.000  0.001  0.000  0.000  0.000  0.000  0.000  0.000  0.000  0.000  0.000  0.000  0.001
    4  0.000  0.000  0.000  0.000  0.000  0.001  0.000  0.000  0.000  0.000  0.000  0.000  0.000  0.000  0.000  0.000  0.001
    5  0.000  0.000  0.003  0.000  0.000  0.001  0.001  0.001  0.000  0.000  0.000  0.000  0.000  0.000  0.000  0.000  0.008
    6  0.000  0.000  0.000  0.000  0.000  0.001  0.000  0.000  0.000  0.000  0.000  0.000  0.000  0.000  0.000  0.000  0.001
    7  0.000  0.000  0.000  0.000  0.000  0.001  0.000  0.000  0.000  0.000  0.000  0.000  0.000  0.000  0.000  0.000  0.001
    8  0.000  0.000  0.004  0.000  0.000  0.001  0.001  0.001  0.001  0.000  0.000  0.000  0.000  0.000  0.000  0.000  0.009
    9  0.000  0.000  0.032  0.138  0.000  0.000  0.000  0.000  0.000  0.000  0.000  0.000  0.000  0.000  0.000  0.000  0.170
   10  0.000  0.000  0.032  0.138  0.000  0.000  0.000  0.000  0.000  0.000  0.000  0.000  0.000  0.000  0.000  0.000  0.170
   11  0.000  0.000  0.000  0.000  0.000  0.000  0.000  0.000  0.000  0.000  0.000  0.000  0.000  0.000  0.000  0.000  0.001
   12  0.000  0.000  0.000  0.000  0.000  0.000  0.000  0.000  0.000  0.000  0.000  0.000  0.000  0.000  0.000  0.000  0.001
   13  0.000  0.000  0.016  0.005  0.000  0.000  0.000  0.000  0.000  0.000  0.000  0.000  0.000  0.000  0.000  0.000  0.021
   14  0.000  0.000  0.015  0.005  0.000  0.000  0.000  0.000  0.000  0.000  0.000  0.000  0.000  0.000  0.000  0.000  0.020
   15  0.000  0.000  0.019  0.002  0.000  0.000  0.000  0.000  0.000  0.000  0.000  0.000  0.000  0.000  0.000  0.000  0.020
   16  0.000  0.000  0.019  0.002  0.000  0.000  0.000  0.000  0.000  0.000  0.000  0.000  0.000  0.000  0.000  0.000  0.021
tot    0.001  0.001  0.147  0.290  0.001  0.007  0.006  0.006  0.002  0.000  0.000  0.000  0.001  0.001  0.001  0.000  0.464
```

The filled states of r²SCAN, per eV and atom, summed from VASP's projections with a Gaussian of standard deviation 0.15 eV, and the two spectra in barns per eV and atom, are below. Rows with next to no filled states are left out.

| Binding energy (eV) | Tl s | Tl p | Tl d | Po s | Po p | Po d | At 1.5 keV | At 6 keV |
| --- | --- | --- | --- | --- | --- | --- | --- | --- |
| -0.4 | 0.000 | 0.000 | 0.000 | 0.000 | 0.001 | 0.000 | 13.7 | 0.973 |
| -0.2 | 0.004 | 0.001 | 0.000 | 0.000 | 0.014 | 0.000 | 55.7 | 3.95 |
| 0.0 | 0.020 | 0.005 | 0.001 | 0.002 | 0.077 | 0.001 | 152 | 10.8 |
| 0.2 | 0.047 | 0.014 | 0.005 | 0.006 | 0.218 | 0.004 | 289 | 20.4 |
| 0.4 | 0.060 | 0.022 | 0.008 | 0.009 | 0.337 | 0.005 | 399 | 28.2 |
| 0.6 | 0.052 | 0.024 | 0.009 | 0.008 | 0.335 | 0.004 | 437 | 30.7 |
| 0.8 | 0.044 | 0.027 | 0.009 | 0.006 | 0.304 | 0.003 | 430 | 30.2 |
| 1.0 | 0.044 | 0.033 | 0.009 | 0.005 | 0.300 | 0.003 | 416 | 29.2 |
| 1.2 | 0.044 | 0.038 | 0.009 | 0.005 | 0.287 | 0.003 | 398 | 27.9 |
| 1.4 | 0.039 | 0.038 | 0.008 | 0.005 | 0.255 | 0.003 | 372 | 26.1 |
| 1.6 | 0.037 | 0.040 | 0.007 | 0.006 | 0.231 | 0.003 | 349 | 24.5 |
| 1.8 | 0.036 | 0.040 | 0.006 | 0.007 | 0.228 | 0.003 | 337 | 23.7 |
| 2.0 | 0.031 | 0.040 | 0.006 | 0.007 | 0.221 | 0.003 | 335 | 23.6 |
| 2.2 | 0.028 | 0.044 | 0.006 | 0.007 | 0.245 | 0.003 | 337 | 23.8 |
| 2.4 | 0.025 | 0.050 | 0.005 | 0.007 | 0.252 | 0.003 | 311 | 22 |
| 2.6 | 0.016 | 0.041 | 0.004 | 0.004 | 0.178 | 0.002 | 234 | 16.5 |
| 2.8 | 0.005 | 0.017 | 0.001 | 0.001 | 0.069 | 0.001 | 139 | 9.84 |
| 3.0 | 0.003 | 0.004 | 0.001 | 0.001 | 0.031 | 0.001 | 92.9 | 6.6 |
| 3.2 | 0.012 | 0.004 | 0.001 | 0.003 | 0.067 | 0.001 | 121 | 8.66 |
| 3.4 | 0.032 | 0.008 | 0.002 | 0.006 | 0.152 | 0.002 | 187 | 13.4 |
| 3.6 | 0.045 | 0.013 | 0.003 | 0.007 | 0.207 | 0.003 | 220 | 15.8 |
| 3.8 | 0.037 | 0.011 | 0.002 | 0.004 | 0.143 | 0.002 | 178 | 12.8 |
| 4.0 | 0.014 | 0.004 | 0.001 | 0.001 | 0.048 | 0.000 | 103 | 7.44 |
| 4.2 | 0.005 | 0.001 | 0.000 | 0.000 | 0.016 | 0.000 | 59.4 | 4.31 |
| 4.4 | 0.022 | 0.001 | 0.000 | 0.001 | 0.038 | 0.000 | 62.2 | 4.58 |
| 4.6 | 0.056 | 0.001 | 0.001 | 0.001 | 0.034 | 0.001 | 86.9 | 6.45 |
| 4.8 | 0.087 | 0.002 | 0.001 | 0.001 | 0.028 | 0.001 | 124 | 9.3 |
| 5.0 | 0.162 | 0.003 | 0.001 | 0.003 | 0.023 | 0.001 | 181 | 13.6 |
| 5.2 | 0.268 | 0.004 | 0.003 | 0.007 | 0.034 | 0.001 | 233 | 17.5 |
| 5.4 | 0.257 | 0.004 | 0.003 | 0.007 | 0.035 | 0.001 | 239 | 18 |
| 5.6 | 0.175 | 0.003 | 0.002 | 0.006 | 0.024 | 0.001 | 209 | 15.7 |
| 5.8 | 0.155 | 0.003 | 0.002 | 0.006 | 0.018 | 0.001 | 197 | 14.8 |
| 6.0 | 0.212 | 0.003 | 0.002 | 0.012 | 0.021 | 0.001 | 224 | 16.9 |
| 6.2 | 0.271 | 0.003 | 0.003 | 0.017 | 0.027 | 0.001 | 262 | 19.7 |
| 6.4 | 0.278 | 0.002 | 0.004 | 0.016 | 0.033 | 0.001 | 274 | 20.6 |
| 6.6 | 0.272 | 0.003 | 0.004 | 0.012 | 0.037 | 0.000 | 234 | 17.6 |
| 6.8 | 0.125 | 0.001 | 0.002 | 0.004 | 0.018 | 0.000 | 145 | 10.9 |
| 7.0 | 0.018 | 0.000 | 0.000 | 0.000 | 0.003 | 0.000 | 58 | 4.37 |
| 7.2 | 0.001 | 0.000 | 0.000 | 0.000 | 0.000 | 0.000 | 14.2 | 1.07 |
| 10.8 | 0.000 | 0.000 | 0.015 | 0.005 | 0.000 | 0.000 | 1270 | 50.1 |
| 11.0 | 0.000 | 0.000 | 0.361 | 0.053 | 0.000 | 0.000 | 5760 | 226 |
| 11.2 | 0.001 | 0.000 | 3.523 | 0.154 | 0.001 | 0.000 | 15400 | 600 |
| 11.4 | 0.002 | 0.000 | 10.335 | 0.139 | 0.003 | 0.000 | 23700 | 923 |
| 11.6 | 0.001 | 0.000 | 7.689 | 0.055 | 0.002 | 0.000 | 21000 | 817 |
| 11.8 | 0.001 | 0.000 | 1.393 | 0.094 | 0.001 | 0.000 | 10700 | 421 |
| 12.0 | 0.001 | 0.000 | 0.144 | 0.217 | 0.002 | 0.000 | 3430 | 141 |
| 12.2 | 0.001 | 0.001 | 0.094 | 0.313 | 0.002 | 0.000 | 1020 | 50.5 |
| 12.4 | 0.002 | 0.001 | 0.064 | 0.287 | 0.002 | 0.000 | 581 | 34.6 |
| 12.6 | 0.002 | 0.001 | 0.042 | 0.290 | 0.002 | 0.000 | 530 | 34.1 |
| 12.8 | 0.004 | 0.001 | 0.054 | 0.482 | 0.004 | 0.000 | 519 | 34.7 |
| 13.0 | 0.002 | 0.001 | 0.026 | 0.293 | 0.002 | 0.000 | 430 | 29.4 |
| 13.2 | 0.001 | 0.001 | 0.013 | 0.225 | 0.002 | 0.000 | 317 | 22.3 |
| 13.4 | 0.001 | 0.000 | 0.008 | 0.194 | 0.001 | 0.000 | 253 | 18.3 |
| 13.6 | 0.001 | 0.001 | 0.006 | 0.207 | 0.001 | 0.000 | 221 | 16.3 |
| 13.8 | 0.001 | 0.000 | 0.004 | 0.174 | 0.001 | 0.000 | 187 | 14 |
| 14.0 | 0.001 | 0.000 | 0.001 | 0.120 | 0.001 | 0.000 | 152 | 11.5 |
| 14.2 | 0.001 | 0.000 | 0.001 | 0.134 | 0.001 | 0.000 | 122 | 9.34 |
| 14.4 | 0.001 | 0.000 | 0.000 | 0.088 | 0.001 | 0.000 | 82.3 | 6.34 |
| 14.6 | 0.000 | 0.000 | 0.000 | 0.015 | 0.000 | 0.000 | 37.4 | 2.88 |
| 28.2 | 0.000 | 0.000 | 0.000 | 0.000 | 0.000 | 0.020 | 2550 | 106 |
| 28.4 | 0.000 | 0.000 | 0.000 | 0.000 | 0.000 | 0.739 | 9680 | 403 |
| 28.6 | 0.000 | 0.000 | 0.000 | 0.000 | 0.000 | 5.202 | 20800 | 865 |
| 28.8 | 0.000 | 0.000 | 0.000 | 0.000 | 0.000 | 7.997 | 26100 | 1090 |
| 29.0 | 0.000 | 0.000 | 0.000 | 0.000 | 0.000 | 3.933 | 21300 | 888 |
| 29.2 | 0.000 | 0.000 | 0.000 | 0.000 | 0.000 | 2.367 | 14500 | 605 |
| 29.4 | 0.000 | 0.000 | 0.000 | 0.000 | 0.000 | 2.488 | 10400 | 433 |
| 29.6 | 0.000 | 0.000 | 0.000 | 0.000 | 0.000 | 1.474 | 6700 | 279 |
| 29.8 | 0.000 | 0.000 | 0.000 | 0.000 | 0.000 | 0.312 | 3040 | 127 |
| 30.0 | 0.000 | 0.000 | 0.000 | 0.000 | 0.000 | 0.016 | 867 | 36.1 |
